# Self-consistent phonons for S15: GeRh8Au3

Its self-consistent runs, the preliminary ones and those for corrections included. Energies and band edges depend on the program, functional, cutoff and k-points
| Program | Functional | Cutoff (eV) | Cell | Å³/atom | k-points | Energy (eV) | Pressure (GPa) | Largest force (eV/Å) |
| --- | --- | --- | --- | --- | --- | --- | --- | --- |
| Our DFT code | r2scan+rvv10 | 500 | Rh16Au6Ge2 | 14.546 | 10 | −190186.57947 | −0.420 | 0.0843 |
| Our DFT code | r2scan+rvv10 | 500 | Rh16Au6Ge2 | 14.517 | 21 | −190186.61390 | 0.011 | 0.0037 |
| Our DFT code | r2scan+rvv10 | 500 | Rh16Au6Ge2 | 14.517 | 45 | −190186.62099 | 0.002 | 0.0470 |
| Our DFT code | r2scan+rvv10 | 500 | Rh16Au6Ge2 | 14.517 | 72 | −190186.61642 | 0.053 | 0.0271 |
| Our DFT code | r2scan+rvv10 | 500 | Rh128Au48Ge16 | 14.679 | 9 | −1521485.16836 | −0.608 | 2.2196 |
| Our DFT code | r2scan+rvv10 | 500 | Rh128Au48Ge16 | 14.679 | 9 | −1521484.91692 | −0.740 | 2.0056 |
| Our DFT code | r2scan+rvv10 | 500 | Rh128Au48Ge16 | 14.679 | 9 | −1521485.71272 | −0.348 | 2.0617 |
| Our DFT code | r2scan+rvv10 | 500 | Rh128Au48Ge16 | 14.679 | 9 | −1521484.70831 | −0.321 | 1.9996 |
| Our DFT code | r2scan+rvv10 | 500 | Rh128Au48Ge16 | 14.679 | 9 | −1521484.47799 | −0.192 | 2.1893 |
| Our DFT code | r2scan+rvv10 | 500 | Rh128Au48Ge16 | 14.679 | 9 | −1521484.71819 | −0.631 | 2.2832 |
| Our DFT code | r2scan+rvv10 | 500 | Rh128Au48Ge16 | 14.679 | 9 | −1521485.19776 | −0.673 | 2.3712 |
| Our DFT code | r2scan+rvv10 | 500 | Rh128Au48Ge16 | 14.679 | 9 | −1521484.84171 | −0.343 | 2.2339 |
| Our DFT code | r2scan+rvv10 | 500 | Rh128Au48Ge16 | 14.679 | 9 | −1521484.50443 | −0.340 | 2.4727 |
| Our DFT code | r2scan+rvv10 | 500 | Rh128Au48Ge16 | 14.679 | 9 | −1521485.23170 | −0.460 | 2.5104 |
| Our DFT code | r2scan+rvv10 | 500 | Rh128Au48Ge16 | 14.679 | 9 | −1521483.83758 | −0.190 | 2.4199 |
| Our DFT code | r2scan+rvv10 | 500 | Rh128Au48Ge16 | 14.679 | 9 | −1521484.73904 | −0.289 | 2.6734 |
| Our DFT code | r2scan+rvv10 | 500 | Rh128Au48Ge16 | 14.679 | 9 | −1521485.49127 | −0.711 | 1.9268 |
| Our DFT code | r2scan+rvv10 | 500 | Rh128Au48Ge16 | 14.679 | 9 | −1521485.43679 | −0.472 | 2.0697 |
